# A comparison of methods: K4CrIr2O8

The nominal charges in K4CrIr2O8 are K +1, Cr +4, Ir +4 and O -2.

VASP's OUTCAR for polymorph S1, relaxed in r2SCAN+D3(BJ)
  FREE ENERGIE OF THE ION-ELECTRON SYSTEM (eV)
  ---------------------------------------------------
  free  energy   TOTEN  =      -459.16247345 eV
  energy  without entropy=     -459.14390175  energy(sigma->0) =     -459.15318760
 Edisp (eV)   -2.46968
  in kB      -2.98568    -3.06457    -3.86858     0.00000    -0.00000     0.15936
  external pressure =       -3.31 kB  Pullay stress =        0.00 kB
 VOLUME and BASIS-vectors are now :
 -----------------------------------------------------------------------------
  energy-cutoff  :      600.00
  volume of cell :      531.78
      direct lattice vectors                 reciprocal lattice vectors
     5.392197880 -4.719772279  0.004288175     0.092723239 -0.105937314  0.004184673
     5.392197880  4.719772279  0.004288175     0.092723239  0.105937314  0.004184673
    -0.471489517  0.000000000 10.447181593    -0.000076119 -0.000000000  0.095716161
  length of vectors
     7.166035636  7.166035636 10.457815527     0.140846815  0.140846815  0.095716191

VASP's OUTCAR for polymorph S1, relaxed in r2SCAN+D4
  FREE ENERGIE OF THE ION-ELECTRON SYSTEM (eV)
  ---------------------------------------------------
  free  energy   TOTEN  =      -458.35316078 eV
  energy  without entropy=     -458.33479522  energy(sigma->0) =     -458.34397800
  Edisp (eV):   -1.63694
  in kB      -2.87247    -2.82284    -3.54828     0.00000    -0.00000     0.09872
  external pressure =       -3.08 kB  Pullay stress =        0.00 kB
 VOLUME and BASIS-vectors are now :
 -----------------------------------------------------------------------------
  energy-cutoff  :      600.00
  volume of cell :      537.24
      direct lattice vectors                 reciprocal lattice vectors
     5.400759588 -4.758837593  0.012269457     0.092570378 -0.105067675  0.004046096
     5.400759588  4.758837593  0.012269457     0.092570378  0.105067675  0.004046096
    -0.456772856  0.000000000 10.450477400    -0.000217366 -0.000000000  0.095679908
  length of vectors
     7.198256032  7.198256032 10.460455025     0.140088765  0.140088765  0.095680155

VASP's OUTCAR for polymorph S1, relaxed in r2SCAN+rVV10
  FREE ENERGIE OF THE ION-ELECTRON SYSTEM (eV)
  ---------------------------------------------------
  free  energy   TOTEN  =      -448.58930564 eV
  energy  without entropy=     -448.58912717  energy(sigma->0) =     -448.58921641
  in kB      -3.25302    -3.96504    -3.73991     0.00000     0.00000     0.01122
  external pressure =       -3.65 kB  Pullay stress =        0.00 kB
 VOLUME and BASIS-vectors are now :
 -----------------------------------------------------------------------------
  energy-cutoff  :      600.00
  volume of cell :      529.55
      direct lattice vectors                 reciprocal lattice vectors
     5.384129638 -4.709706149  0.003098235     0.092863038 -0.106163736  0.004314303
     5.384129638  4.709706149  0.003098235     0.092863038  0.106163736  0.004314303
    -0.485096204  0.000000000 10.441433765    -0.000055110  0.000000000  0.095769728
  length of vectors
     7.153334437  7.153334437 10.452696178     0.141113060  0.141113060  0.095769743

VASP's OUTCAR for polymorph S6, relaxed in r2SCAN+D3(BJ)
  FREE ENERGIE OF THE ION-ELECTRON SYSTEM (eV)
  ---------------------------------------------------
  free  energy   TOTEN  =      -459.05553171 eV
  energy  without entropy=     -459.03575344  energy(sigma->0) =     -459.04564258
 Edisp (eV)   -2.49375
  in kB      -4.49037    -3.79219    -4.11584    -0.07793    -0.56817    -0.04691
  external pressure =       -4.13 kB  Pullay stress =        0.00 kB
 VOLUME and BASIS-vectors are now :
 -----------------------------------------------------------------------------
  energy-cutoff  :      600.00
  volume of cell :      527.82
      direct lattice vectors                 reciprocal lattice vectors
     5.440287676 -0.001236349 -0.002554477     0.183811513 -0.000394451 -0.004698089
     0.018021325  8.656453702 -0.021715611     0.000012207  0.115445769 -0.029878311
     0.292497306  2.898750974 11.200502872     0.000041945  0.000223737  0.089222706
  length of vectors
     5.440288416  8.656499699 11.573226710     0.183871967  0.119249483  0.089222996

VASP's OUTCAR for polymorph S6, relaxed in r2SCAN+D4
  FREE ENERGIE OF THE ION-ELECTRON SYSTEM (eV)
  ---------------------------------------------------
  free  energy   TOTEN  =      -458.25306215 eV
  energy  without entropy=     -458.23512846  energy(sigma->0) =     -458.24409531
  Edisp (eV):   -1.64169
  in kB      -3.35410    -4.20345    -4.43966    -0.14777    -0.65076    -0.24861
  external pressure =       -4.00 kB  Pullay stress =        0.00 kB
 VOLUME and BASIS-vectors are now :
 -----------------------------------------------------------------------------
  energy-cutoff  :      600.00
  volume of cell :      538.37
      direct lattice vectors                 reciprocal lattice vectors
     5.426146416 -0.019166539 -0.017016406     0.184280266  0.000131572 -0.004161766
    -0.010408750  8.765985930 -0.183760584     0.000314786  0.113501914 -0.027465598
     0.252364669  2.724195918 11.260664622     0.000283610  0.001852414  0.088350210
  length of vectors
     5.426206948  8.767917975 11.588248317     0.184327301  0.116778177  0.088370083

VASP's OUTCAR for polymorph S6, relaxed in r2SCAN+rVV10
  FREE ENERGIE OF THE ION-ELECTRON SYSTEM (eV)
  ---------------------------------------------------
  free  energy   TOTEN  =      -448.49683962 eV
  energy  without entropy=     -448.47662594  energy(sigma->0) =     -448.48673278
  in kB      -3.84099    -3.68347    -4.47249    -0.21625     0.40369     0.26731
  external pressure =       -4.00 kB  Pullay stress =        0.00 kB
 VOLUME and BASIS-vectors are now :
 -----------------------------------------------------------------------------
  energy-cutoff  :      600.00
  volume of cell :      523.81
      direct lattice vectors                 reciprocal lattice vectors
     5.438113443  0.019598406 -0.012963086     0.183896466  0.000340761  0.004360325
    -0.011488375  8.604871453 -0.187952205    -0.000355038  0.116817161  0.027670528
    -0.261869880 -2.666231124 11.252715560     0.000205918  0.001951570  0.089334637
  length of vectors
     5.438164208  8.606931552 11.567236996     0.183948468  0.120050129  0.089356188

VASP's OUTCAR for polymorph S2, relaxed in r2SCAN+D3(BJ)
  FREE ENERGIE OF THE ION-ELECTRON SYSTEM (eV)
  ---------------------------------------------------
  free  energy   TOTEN  =      -918.26208734 eV
  energy  without entropy=     -918.22592821  energy(sigma->0) =     -918.24400777
 Edisp (eV)   -4.90773
  in kB      -3.54434    -3.74307    -4.12204     0.00000     0.00000    -0.15965
  external pressure =       -3.80 kB  Pullay stress =        0.00 kB
 VOLUME and BASIS-vectors are now :
 -----------------------------------------------------------------------------
  energy-cutoff  :      600.00
  volume of cell :     1070.04
      direct lattice vectors                 reciprocal lattice vectors
     5.393495515 -4.742549872 -0.003207451     0.092708386 -0.105428517  0.006942078
     5.393495515  4.742549872 -0.003207451     0.092708386  0.105428517  0.006942078
    -1.566302621 -0.000000000 20.917279213     0.000028432  0.000000000  0.047809494
  length of vectors
     7.182031985  7.182031985 20.975840235     0.140563899  0.140563899  0.047809502

VASP's OUTCAR for polymorph S2, relaxed in r2SCAN+D4
  FREE ENERGIE OF THE ION-ELECTRON SYSTEM (eV)
  ---------------------------------------------------
  free  energy   TOTEN  =      -916.65095538 eV
  energy  without entropy=     -916.61566042  energy(sigma->0) =     -916.63330790
  Edisp (eV):   -3.24973
  in kB      -3.52667    -3.65760    -4.14730     0.00000     0.00000    -0.10283
  external pressure =       -3.78 kB  Pullay stress =        0.00 kB
 VOLUME and BASIS-vectors are now :
 -----------------------------------------------------------------------------
  energy-cutoff  :      600.00
  volume of cell :     1082.43
      direct lattice vectors                 reciprocal lattice vectors
     5.403231470 -4.782303915 -0.012394200     0.092553480 -0.104552117  0.007089942
     5.403231470  4.782303915 -0.012394200     0.092553480  0.104552117  0.007089942
    -1.604746287 -0.000000000 20.948668307     0.000109518  0.000000000  0.047744121
  length of vectors
     7.215642360  7.215642360 21.010043181     0.139812586  0.139812586  0.047744246

VASP's OUTCAR for polymorph S2, relaxed in r2SCAN+rVV10
  FREE ENERGIE OF THE ION-ELECTRON SYSTEM (eV)
  ---------------------------------------------------
  free  energy   TOTEN  =      -897.12610588 eV
  energy  without entropy=     -897.09084558  energy(sigma->0) =     -897.10847573
  in kB      -4.07814    -4.12017    -4.39402     0.08474     0.08378     0.08047
  external pressure =       -4.20 kB  Pullay stress =        0.00 kB
 VOLUME and BASIS-vectors are now :
 -----------------------------------------------------------------------------
  energy-cutoff  :      600.00
  volume of cell :     1063.97
      direct lattice vectors                 reciprocal lattice vectors
     7.164812306  0.001572856  0.005135430     0.139579919 -0.018438251 -0.006799247
     0.938523368  7.103844258  0.002434512    -0.000025992  0.140774634 -0.006851982
     1.152807794  1.017764546 20.905699108    -0.000034284 -0.000011864  0.047836315
  length of vectors
     7.164814319  7.165572921 20.962181796     0.140956562  0.140941292  0.047836328

VASP's OUTCAR for polymorph S3, relaxed in r2SCAN+D3(BJ)
  FREE ENERGIE OF THE ION-ELECTRON SYSTEM (eV)
  ---------------------------------------------------
  free  energy   TOTEN  =      -459.12499474 eV
  energy  without entropy=     -459.12494393  energy(sigma->0) =     -459.12496933
 Edisp (eV)   -2.45016
  in kB      -2.45292    -3.82610    -4.28109     0.00000     0.00000    -0.01352
  external pressure =       -3.52 kB  Pullay stress =        0.00 kB
 VOLUME and BASIS-vectors are now :
 -----------------------------------------------------------------------------
  energy-cutoff  :      600.00
  volume of cell :      535.76
      direct lattice vectors                 reciprocal lattice vectors
     5.392435631 -4.760460123 -0.002745554     0.092695910 -0.105031864 -0.052183953
     5.392435631  4.760460123 -0.002745554     0.092744700  0.105031864  0.043643975
     0.480562174 -4.760460123 10.435126517     0.000048791  0.000000000  0.095827928
  length of vectors
     7.193076543  7.193076543 11.479755486     0.149490431  0.146758538  0.095827940

VASP's OUTCAR for polymorph S3, relaxed in r2SCAN+D4
  FREE ENERGIE OF THE ION-ELECTRON SYSTEM (eV)
  ---------------------------------------------------
  free  energy   TOTEN  =      -458.32092009 eV
  energy  without entropy=     -458.32085826  energy(sigma->0) =     -458.32088918
  Edisp (eV):   -1.62308
  in kB      -2.90468    -3.85653    -5.07588     0.00000     0.00000    -0.13470
  external pressure =       -3.95 kB  Pullay stress =        0.00 kB
 VOLUME and BASIS-vectors are now :
 -----------------------------------------------------------------------------
  energy-cutoff  :      600.00
  volume of cell :      541.64
      direct lattice vectors                 reciprocal lattice vectors
     5.400453273 -4.793985348 -0.009610075     0.092492393 -0.104297357 -0.051940788
     5.400453273  4.793985348 -0.009610075     0.092662507  0.104297357  0.043656380
     0.468000887 -4.793985348 10.459728109     0.000170115  0.000000000  0.095597168
  length of vectors
     7.221307598  7.221307598 11.515521372     0.148763661  0.146185356  0.095597319

VASP's OUTCAR for polymorph S3, relaxed in r2SCAN+rVV10
  FREE ENERGIE OF THE ION-ELECTRON SYSTEM (eV)
  ---------------------------------------------------
  free  energy   TOTEN  =      -448.55550995 eV
  energy  without entropy=     -448.55546015  energy(sigma->0) =     -448.55548505
  in kB      -3.21942    -5.19890    -5.79203     0.00000    -0.00000    -0.38995
  external pressure =       -4.74 kB  Pullay stress =        0.00 kB
 VOLUME and BASIS-vectors are now :
 -----------------------------------------------------------------------------
  energy-cutoff  :      600.00
  volume of cell :      536.17
      direct lattice vectors                 reciprocal lattice vectors
     5.391233250 -4.766311542  0.012211221     0.092643911 -0.104902920  0.043817740
     5.391233250  4.766311542  0.012211221     0.092861017  0.104902920 -0.052034184
     0.462137433  4.766311542 10.433805496    -0.000217106 -0.000000000  0.095851924
  length of vectors
     7.196059393  7.196059393 11.480226211     0.146654394  0.149450150  0.095852170

VASP's OUTCAR for polymorph S9, relaxed in r2SCAN+D3(BJ)
  FREE ENERGIE OF THE ION-ELECTRON SYSTEM (eV)
  ---------------------------------------------------
  free  energy   TOTEN  =      -459.03235946 eV
  energy  without entropy=     -459.01795235  energy(sigma->0) =     -459.02515590
 Edisp (eV)   -2.39675
  in kB      -2.96824    -3.64038    -4.28059     0.00000     0.00000     0.12810
  external pressure =       -3.63 kB  Pullay stress =        0.00 kB
 VOLUME and BASIS-vectors are now :
 -----------------------------------------------------------------------------
  energy-cutoff  :      600.00
  volume of cell :      546.70
      direct lattice vectors                 reciprocal lattice vectors
     5.402035314 -0.000000000 -0.003719628     0.185118475 -0.000000000  0.004446350
     0.000000000  9.686966861  0.000000000     0.000000000  0.103231488  0.000000000
    -0.250938480  0.000000000 10.447525252     0.000065908 -0.000000000  0.095718030
  length of vectors
     5.402036594  9.686966861 10.450538455     0.185171866  0.103231488  0.095718053

VASP's OUTCAR for polymorph S9, relaxed in r2SCAN+D4
  FREE ENERGIE OF THE ION-ELECTRON SYSTEM (eV)
  ---------------------------------------------------
  free  energy   TOTEN  =      -458.24499968 eV
  energy  without entropy=     -458.23073588  energy(sigma->0) =     -458.23786778
  Edisp (eV):   -1.59414
  in kB      -2.18614    -2.80002    -3.22725     0.00000     0.00000     0.13960
  external pressure =       -2.74 kB  Pullay stress =        0.00 kB
 VOLUME and BASIS-vectors are now :
 -----------------------------------------------------------------------------
  energy-cutoff  :      600.00
  volume of cell :      550.60
      direct lattice vectors                 reciprocal lattice vectors
     5.407796847  0.000000000  0.004301727     0.184914873  0.000000000  0.004169311
     0.000000000  9.739207321  0.000000000     0.000000000  0.102677761  0.000000000
    -0.235709865  0.000000000 10.454068714    -0.000076090  0.000000000  0.095654820
  length of vectors
     5.407798558  9.739207321 10.456725674     0.184961870  0.102677761  0.095654851

VASP's OUTCAR for polymorph S9, relaxed in r2SCAN+rVV10
  FREE ENERGIE OF THE ION-ELECTRON SYSTEM (eV)
  ---------------------------------------------------
  free  energy   TOTEN  =      -448.44347304 eV
  energy  without entropy=     -448.42912402  energy(sigma->0) =     -448.43629853
  in kB      -2.82433    -3.83051    -4.21633     0.00000     0.00000     0.19023
  external pressure =       -3.62 kB  Pullay stress =        0.00 kB
 VOLUME and BASIS-vectors are now :
 -----------------------------------------------------------------------------
  energy-cutoff  :      600.00
  volume of cell :      544.14
      direct lattice vectors                 reciprocal lattice vectors
     5.399042754 -0.000000000 -0.010376619     0.185225653 -0.000000000  0.003972289
     0.000000000  9.667377865  0.000000000     0.000000000  0.103440665  0.000000000
    -0.223583735  0.000000000 10.425586692     0.000184356 -0.000000000  0.095921817
  length of vectors
     5.399052726  9.667377865 10.427983869     0.185268242  0.103440665  0.095921994

VASP's OUTCAR for polymorph S8, relaxed in r2SCAN+D3(BJ)
  FREE ENERGIE OF THE ION-ELECTRON SYSTEM (eV)
  ---------------------------------------------------
  free  energy   TOTEN  =      -918.18374381 eV
  energy  without entropy=     -918.14738095  energy(sigma->0) =     -918.16556238
 Edisp (eV)   -4.86323
  in kB      -3.14758    -3.42152    -3.94881     0.00000    -0.00000    -0.12682
  external pressure =       -3.51 kB  Pullay stress =        0.00 kB
 VOLUME and BASIS-vectors are now :
 -----------------------------------------------------------------------------
  energy-cutoff  :      600.00
  volume of cell :     1079.31
      direct lattice vectors                 reciprocal lattice vectors
     5.405350050 -4.784219830 -0.004626810     0.092506980 -0.104510248  0.007047460
     5.405350050  4.784219830 -0.004626810     0.092506980  0.104510248  0.007047460
    -1.589888959  0.000000000 20.869338355     0.000041018  0.000000000  0.047920312
  length of vectors
     7.218489451  7.218489451 20.929811998     0.139748345  0.139748345  0.047920330

VASP's OUTCAR for polymorph S8, relaxed in r2SCAN+D4
  FREE ENERGIE OF THE ION-ELECTRON SYSTEM (eV)
  ---------------------------------------------------
  free  energy   TOTEN  =      -916.58984681 eV
  energy  without entropy=     -916.55443255  energy(sigma->0) =     -916.57213968
  Edisp (eV):   -3.22898
  in kB      -2.92340    -2.95089    -3.34844     0.00000    -0.00000    -0.09729
  external pressure =       -3.07 kB  Pullay stress =        0.00 kB
 VOLUME and BASIS-vectors are now :
 -----------------------------------------------------------------------------
  energy-cutoff  :      600.00
  volume of cell :     1089.47
      direct lattice vectors                 reciprocal lattice vectors
     5.414478599 -4.814660794 -0.013663254     0.092363144 -0.103849476  0.007191987
     5.414478599  4.814660794 -0.013663254     0.092363144  0.103849476  0.007191987
    -1.627416459  0.000000000 20.900106238     0.000120763  0.000000000  0.047856050
  length of vectors
     7.245531295  7.245531295 20.963371033     0.139166766  0.139166766  0.047856203

VASP's OUTCAR for polymorph S8, relaxed in r2SCAN+rVV10
  FREE ENERGIE OF THE ION-ELECTRON SYSTEM (eV)
  ---------------------------------------------------
  free  energy   TOTEN  =      -897.03848242 eV
  energy  without entropy=     -897.00219889  energy(sigma->0) =     -897.02034066
  in kB      -3.06361    -3.43552    -3.78660    -0.00000    -0.00000    -0.07547
  external pressure =       -3.43 kB  Pullay stress =        0.00 kB
 VOLUME and BASIS-vectors are now :
 -----------------------------------------------------------------------------
  energy-cutoff  :      600.00
  volume of cell :     1072.65
      direct lattice vectors                 reciprocal lattice vectors
     5.400854000 -4.764477000 -0.000000000     0.092577952 -0.104943313  0.006976831
     5.400854000  4.764477000  0.000000000     0.092577952  0.104943313  0.006976831
    -1.570726000  0.000000000 20.842500000     0.000000000 -0.000000000  0.047978889
  length of vectors
     7.202045891  7.202045891 20.901602484     0.140115853  0.140115853  0.047978889

VASP's OUTCAR for polymorph S7, relaxed in r2SCAN+D3(BJ)
  FREE ENERGIE OF THE ION-ELECTRON SYSTEM (eV)
  ---------------------------------------------------
  free  energy   TOTEN  =      -459.10043394 eV
  energy  without entropy=     -459.08264763  energy(sigma->0) =     -459.09154078
 Edisp (eV)   -2.44949
  in kB      -3.47133    -3.59932    -3.90849     0.00000     0.00000     0.03528
  external pressure =       -3.66 kB  Pullay stress =        0.00 kB
 VOLUME and BASIS-vectors are now :
 -----------------------------------------------------------------------------
  energy-cutoff  :      600.00
  volume of cell :      535.92
      direct lattice vectors                 reciprocal lattice vectors
     5.392814806 -4.745320858 -0.005184715     0.092733236 -0.105366953  0.017970110
     5.392814806  4.745320858 -0.005184715     0.092733236  0.105366953  0.017970110
    -2.029466660 -0.000000000 10.472891493     0.000091817  0.000000000  0.095502406
  length of vectors
     7.183352174  7.183352174 10.667717241     0.141508207  0.141508207  0.095502451

VASP's OUTCAR for polymorph S7, relaxed in r2SCAN+D4
  FREE ENERGIE OF THE ION-ELECTRON SYSTEM (eV)
  ---------------------------------------------------
  free  energy   TOTEN  =      -458.29755062 eV
  energy  without entropy=     -458.28008269  energy(sigma->0) =     -458.28881666
  Edisp (eV):   -1.62190
  in kB      -3.21067    -3.37458    -3.67506     0.00000     0.00000    -0.08204
  external pressure =       -3.42 kB  Pullay stress =        0.00 kB
 VOLUME and BASIS-vectors are now :
 -----------------------------------------------------------------------------
  energy-cutoff  :      600.00
  volume of cell :      542.30
      direct lattice vectors                 reciprocal lattice vectors
     5.404389506 -4.790297221 -0.010170541     0.092551358 -0.104377657  0.018050843
     5.404389506  4.790297221 -0.010170541     0.092551358  0.104377657  0.018050843
    -2.043481949 -0.000000000 10.477462658     0.000179680  0.000000000  0.095477999
  length of vectors
     7.221805650  7.221805650 10.674879026     0.140663720  0.140663720  0.095478168

VASP's OUTCAR for polymorph S7, relaxed in r2SCAN+rVV10
  FREE ENERGIE OF THE ION-ELECTRON SYSTEM (eV)
  ---------------------------------------------------
  free  energy   TOTEN  =      -448.52937617 eV
  energy  without entropy=     -448.51140104  energy(sigma->0) =     -448.52038860
  in kB      -2.89350    -3.57217    -3.32965    -0.00000     0.00000     0.04681
  external pressure =       -3.27 kB  Pullay stress =        0.00 kB
 VOLUME and BASIS-vectors are now :
 -----------------------------------------------------------------------------
  energy-cutoff  :      600.00
  volume of cell :      532.55
      direct lattice vectors                 reciprocal lattice vectors
     5.386216720 -4.726888728  0.010941640     0.092792786 -0.105777823  0.018090822
     5.386216720  4.726888728  0.010941640     0.092792786  0.105777823  0.018090822
    -2.038175055 -0.000000000 10.454358841    -0.000194236  0.000000000  0.095616013
  length of vectors
     7.166235227  7.166235227 10.651186616     0.141868696  0.141868696  0.095616211

VASP's OUTCAR for polymorph S18, relaxed in r2SCAN+D3(BJ)
  FREE ENERGIE OF THE ION-ELECTRON SYSTEM (eV)
  ---------------------------------------------------
  free  energy   TOTEN  =      -917.93812941 eV
  energy  without entropy=     -917.89106275  energy(sigma->0) =     -917.91459608
 Edisp (eV)   -4.75757
  in kB      -5.38354    -3.53597    -7.87820     0.00000     0.00000    -0.30514
  external pressure =       -5.60 kB  Pullay stress =        0.00 kB
 VOLUME and BASIS-vectors are now :
 -----------------------------------------------------------------------------
  energy-cutoff  :      600.00
  volume of cell :     1100.96
      direct lattice vectors                 reciprocal lattice vectors
     5.401123459  0.000000000 -0.000541096     0.185146712  0.000000000  0.000463719
     0.000000000  9.784870004  0.000000000     0.000000000  0.102198598  0.000000000
    -0.052175856  0.000000000 20.832003735     0.000004809  0.000000000  0.048003076
  length of vectors
     5.401123486  9.784870004 20.832069075     0.185147293  0.102198598  0.048003076

VASP's OUTCAR for polymorph S18, relaxed in r2SCAN+D4
  FREE ENERGIE OF THE ION-ELECTRON SYSTEM (eV)
  ---------------------------------------------------
  free  energy   TOTEN  =      -916.37306607 eV
  energy  without entropy=     -916.32567932  energy(sigma->0) =     -916.34937269
  Edisp (eV):   -3.16199
  in kB      -5.33609    -3.46648    -7.87145     0.00000     0.00000    -0.30267
  external pressure =       -5.56 kB  Pullay stress =        0.00 kB
 VOLUME and BASIS-vectors are now :
 -----------------------------------------------------------------------------
  energy-cutoff  :      600.00
  volume of cell :     1109.55
      direct lattice vectors                 reciprocal lattice vectors
     5.405905750  0.000000000 -0.002534032     0.184983126  0.000000000  0.000531273
    -0.000000000  9.841208985  0.000000000     0.000000000  0.101613532  0.000000000
    -0.059898501 -0.000000000 20.855975851     0.000022476  0.000000000  0.047947953
  length of vectors
     5.405906344  9.841208985 20.856061865     0.184983889  0.101613532  0.047947958

VASP's OUTCAR for polymorph S18, relaxed in r2SCAN+rVV10
  FREE ENERGIE OF THE ION-ELECTRON SYSTEM (eV)
  ---------------------------------------------------
  free  energy   TOTEN  =      -896.75037211 eV
  energy  without entropy=     -896.70320099  energy(sigma->0) =     -896.72678655
  in kB      -6.24804    -4.23483    -8.75875     0.00670     0.00084    -0.12552
  external pressure =       -6.41 kB  Pullay stress =        0.00 kB
 VOLUME and BASIS-vectors are now :
 -----------------------------------------------------------------------------
  energy-cutoff  :      600.00
  volume of cell :     1096.15
      direct lattice vectors                 reciprocal lattice vectors
     5.399910908 -0.000143864  0.003890530     0.185187823  0.000006461  0.000579215
    -0.000339133  9.757237159 -0.000416730     0.000002726  0.102488029  0.000006177
    -0.065070533 -0.001252084 20.804491320    -0.000034631  0.000002052  0.048066436
  length of vectors
     5.399912312  9.757237173 20.804593118     0.185188729  0.102488029  0.048066448

VASP's OUTCAR for polymorph S26, relaxed in r2SCAN+D3(BJ)
  FREE ENERGIE OF THE ION-ELECTRON SYSTEM (eV)
  ---------------------------------------------------
  free  energy   TOTEN  =      -917.92652966 eV
  energy  without entropy=     -917.90068809  energy(sigma->0) =     -917.91360887
 Edisp (eV)   -4.73950
  in kB      -4.57698    -3.36945    -4.28168     0.00000     0.00000    -0.05545
  external pressure =       -4.08 kB  Pullay stress =        0.00 kB
 VOLUME and BASIS-vectors are now :
 -----------------------------------------------------------------------------
  energy-cutoff  :      600.00
  volume of cell :     1104.89
      direct lattice vectors                 reciprocal lattice vectors
     0.000000000 -5.404482503 -0.000000000     0.000000000 -0.185031592  0.000000000
   -10.410959206 -0.000000000 -0.002938525    -0.096052581  0.000000000 -0.000169062
     0.034562999  0.000000000-19.636960328     0.000014374  0.000000000 -0.050924353
  length of vectors
     5.404482503 10.410959621 19.636990746     0.185031592  0.096052730  0.050924355

VASP's OUTCAR for polymorph S26, relaxed in r2SCAN+D4
  FREE ENERGIE OF THE ION-ELECTRON SYSTEM (eV)
  ---------------------------------------------------
  free  energy   TOTEN  =      -916.37016927 eV
  energy  without entropy=     -916.34433849  energy(sigma->0) =     -916.35725388
  Edisp (eV):   -3.15626
  in kB      -3.82739    -2.48833    -3.39437     0.00000     0.00000    -0.00707
  external pressure =       -3.24 kB  Pullay stress =        0.00 kB
 VOLUME and BASIS-vectors are now :
 -----------------------------------------------------------------------------
  energy-cutoff  :      600.00
  volume of cell :     1111.42
      direct lattice vectors                 reciprocal lattice vectors
     0.000000000 -5.407988447  0.000000000     0.000000000 -0.184911638  0.000000000
   -10.419579764  0.000000000  0.002183875    -0.095973206  0.000000000 -0.000215272
     0.044241568  0.000000000-19.723875005    -0.000010626  0.000000000 -0.050700000
  length of vectors
     5.407988447 10.419579993 19.723924622     0.184911638  0.095973447  0.050700001

VASP's OUTCAR for polymorph S26, relaxed in r2SCAN+rVV10
  FREE ENERGIE OF THE ION-ELECTRON SYSTEM (eV)
  ---------------------------------------------------
  free  energy   TOTEN  =      -896.73440225 eV
  energy  without entropy=     -896.70308233  energy(sigma->0) =     -896.71874229
  in kB       2.36066     1.40598    -2.74632     0.00000     0.00000     0.02089
  external pressure =        0.34 kB  Pullay stress =        0.00 kB
 VOLUME and BASIS-vectors are now :
 -----------------------------------------------------------------------------
  energy-cutoff  :      600.00
  volume of cell :     1094.39
      direct lattice vectors                 reciprocal lattice vectors
     0.000000000 -5.399110000  0.000000000    -0.000000000 -0.185215711 -0.000000000
   -10.375341007  0.000000000  0.000000000    -0.096382374 -0.000000000 -0.000197134
     0.039958756  0.000000000-19.536539520    -0.000000000 -0.000000000 -0.051186138
  length of vectors
     5.399110000 10.375341007 19.536580384     0.185215711  0.096382576  0.051186138

VASP's OUTCAR for polymorph S10, relaxed in r2SCAN+D3(BJ)
  FREE ENERGIE OF THE ION-ELECTRON SYSTEM (eV)
  ---------------------------------------------------
  free  energy   TOTEN  =      -459.06119473 eV
  energy  without entropy=     -459.04225601  energy(sigma->0) =     -459.05172537
 Edisp (eV)   -2.41026
  in kB      -3.77629    -4.20297    -4.38492    -0.00000     0.00000     0.11038
  external pressure =       -4.12 kB  Pullay stress =        0.00 kB
 VOLUME and BASIS-vectors are now :
 -----------------------------------------------------------------------------
  energy-cutoff  :      600.00
  volume of cell :      544.17
      direct lattice vectors                 reciprocal lattice vectors
     5.409408166 -4.825721000  0.000000000     0.092431553 -0.103611460  0.029536665
     5.409408166  4.825721000 -0.000000000     0.092431553  0.103611460  0.029536665
    -3.330681637 -0.000000000 10.422980285    -0.000000000  0.000000000  0.095941849
  length of vectors
     7.249088210  7.249088210 10.942209932     0.141955420  0.141955420  0.095941849

VASP's OUTCAR for polymorph S10, relaxed in r2SCAN+D4
  FREE ENERGIE OF THE ION-ELECTRON SYSTEM (eV)
  ---------------------------------------------------
  free  energy   TOTEN  =      -458.27102213 eV
  energy  without entropy=     -458.25236508  energy(sigma->0) =     -458.26169360
  Edisp (eV):   -1.60376
  in kB      -2.79126    -3.34760    -3.66597    -0.00000     0.00000    -0.01489
  external pressure =       -3.27 kB  Pullay stress =        0.00 kB
 VOLUME and BASIS-vectors are now :
 -----------------------------------------------------------------------------
  energy-cutoff  :      600.00
  volume of cell :      548.42
      direct lattice vectors                 reciprocal lattice vectors
     5.415852290 -4.854755307  0.002803403     0.092306381 -0.102991803  0.029348868
     5.415852290  4.854755307  0.002803403     0.092306381  0.102991803  0.029348868
    -3.315407604 -0.000000000 10.427430214    -0.000049633  0.000000000  0.095885125
  length of vectors
     7.273246385  7.273246385 10.941811023     0.141382939  0.141382939  0.095885138

VASP's OUTCAR for polymorph S10, relaxed in r2SCAN+rVV10
  FREE ENERGIE OF THE ION-ELECTRON SYSTEM (eV)
  ---------------------------------------------------
  free  energy   TOTEN  =      -448.48425437 eV
  energy  without entropy=     -448.46515804  energy(sigma->0) =     -448.47470620
  in kB      -3.06818    -3.55322    -3.94299     0.00000     0.00000    -0.09521
  external pressure =       -3.52 kB  Pullay stress =        0.00 kB
 VOLUME and BASIS-vectors are now :
 -----------------------------------------------------------------------------
  energy-cutoff  :      600.00
  volume of cell :      540.00
      direct lattice vectors                 reciprocal lattice vectors
     5.403724296 -4.799105555 -0.011865853     0.092593528 -0.104186081  0.029487849
     5.403724296  4.799105555 -0.011865853     0.092593528  0.104186081  0.029487849
    -3.317993042 -0.000000000 10.418687524     0.000210910  0.000000000  0.096048547
  length of vectors
     7.227156508  7.227156508 10.934263924     0.142470468  0.142470468  0.096048778

VASP's OUTCAR for polymorph S44, relaxed in r2SCAN+D3(BJ)
  FREE ENERGIE OF THE ION-ELECTRON SYSTEM (eV)
  ---------------------------------------------------
  free  energy   TOTEN  =      -458.91515493 eV
  energy  without entropy=     -458.89217515  energy(sigma->0) =     -458.90366504
 Edisp (eV)   -2.36439
  in kB      -3.48035    -3.25658    -3.38494     0.00000     0.00000     0.06839
  external pressure =       -3.37 kB  Pullay stress =        0.00 kB
 VOLUME and BASIS-vectors are now :
 -----------------------------------------------------------------------------
  energy-cutoff  :      600.00
  volume of cell :      553.52
      direct lattice vectors                 reciprocal lattice vectors
     5.403164165  0.000000000 -0.002419552     0.185078927  0.000000000  0.004886871
    -0.000000000  9.868129176  0.000000000     0.000000000  0.101336331  0.000000000
    -0.274111659 -0.000000000 10.381344054     0.000043136  0.000000000  0.096327780
  length of vectors
     5.403164707  9.868129176 10.384962281     0.185143432  0.101336331  0.096327789

VASP's OUTCAR for polymorph S44, relaxed in r2SCAN+D4
  FREE ENERGIE OF THE ION-ELECTRON SYSTEM (eV)
  ---------------------------------------------------
  free  energy   TOTEN  =      -458.14621749 eV
  energy  without entropy=     -458.13578343  energy(sigma->0) =     -458.14100046
  Edisp (eV):   -1.56889
  in kB      -3.22830    -3.35307    -4.68881     0.00000     0.00000    -0.15822
  external pressure =       -3.76 kB  Pullay stress =        0.00 kB
 VOLUME and BASIS-vectors are now :
 -----------------------------------------------------------------------------
  energy-cutoff  :      600.00
  volume of cell :      558.68
      direct lattice vectors                 reciprocal lattice vectors
     5.405985103 -0.000000000 -0.001019748     0.184981100  0.000000000  0.004970262
    -0.000000000  9.934425884  0.000000000     0.000000000  0.100660070  0.000000000
    -0.279511421  0.000000000 10.402738209     0.000018133  0.000000000  0.096129024
  length of vectors
     5.405985199  9.934425884 10.406492631     0.185047861  0.100660070  0.096129025

VASP's OUTCAR for polymorph S44, relaxed in r2SCAN+rVV10
  FREE ENERGIE OF THE ION-ELECTRON SYSTEM (eV)
  ---------------------------------------------------
  free  energy   TOTEN  =      -448.32599642 eV
  energy  without entropy=     -448.31553780  energy(sigma->0) =     -448.32076711
  in kB      -2.32305    -3.29843    -3.79504     0.00000     0.00000    -0.23712
  external pressure =       -3.14 kB  Pullay stress =        0.00 kB
 VOLUME and BASIS-vectors are now :
 -----------------------------------------------------------------------------
  energy-cutoff  :      600.00
  volume of cell :      550.39
      direct lattice vectors                 reciprocal lattice vectors
     5.396146216 -0.000000000 -0.002490571     0.185319654 -0.000000000  0.004798731
     0.000000000  9.827515454  0.000000000     0.000000000  0.101755119  0.000000000
    -0.268754425  0.000000000 10.378884424     0.000044470 -0.000000000  0.096350620
  length of vectors
     5.396146791  9.827515454 10.382363451     0.185381774  0.101755119  0.096350630

VASP's OUTCAR for polymorph S217, relaxed in r2SCAN+D3(BJ)
  FREE ENERGIE OF THE ION-ELECTRON SYSTEM (eV)
  ---------------------------------------------------
  free  energy   TOTEN  =      -458.86435392 eV
  energy  without entropy=     -458.86435392  energy(sigma->0) =     -458.86435392
 Edisp (eV)   -2.63357
  in kB      -3.59482    -3.70379    -4.06406    -0.00000    -0.00000     0.00532
  external pressure =       -3.79 kB  Pullay stress =        0.00 kB
 VOLUME and BASIS-vectors are now :
 -----------------------------------------------------------------------------
  energy-cutoff  :      600.00
  volume of cell :      501.24
      direct lattice vectors                 reciprocal lattice vectors
     0.000000000  5.874239000  0.000000000     0.053011894  0.170234817  0.001321811
    -0.225575379  0.000000000  9.046815302     0.000000000 -0.000000000  0.110536135
     9.431845532 -2.937119500 -0.000000000     0.106023789 -0.000000000  0.002643622
  length of vectors
     5.874239000  9.049627139  9.878581938     0.178302835  0.110536135  0.106056742

VASP's OUTCAR for polymorph S217, relaxed in r2SCAN+D4
  FREE ENERGIE OF THE ION-ELECTRON SYSTEM (eV)
  ---------------------------------------------------
  free  energy   TOTEN  =      -458.07029868 eV
  energy  without entropy=     -458.07029868  energy(sigma->0) =     -458.07029868
  Edisp (eV):   -1.82059
  in kB      -3.69721    -3.89008    -4.08960     0.00000    -0.00000     0.06939
  external pressure =       -3.89 kB  Pullay stress =        0.00 kB
 VOLUME and BASIS-vectors are now :
 -----------------------------------------------------------------------------
  energy-cutoff  :      600.00
  volume of cell :      505.65
      direct lattice vectors                 reciprocal lattice vectors
     0.000000000  5.886022000  0.000000000     0.052821884  0.169894030  0.001260197
    -0.216518411  0.000000000  9.075493982    -0.000000000 -0.000000000  0.110186840
     9.465773663 -2.943011000 -0.000000000     0.105643768 -0.000000000  0.002520394
  length of vectors
     5.886022000  9.078076406  9.912728422     0.177920547  0.110186840  0.105673829

VASP's OUTCAR for polymorph S217, relaxed in r2SCAN+rVV10
  FREE ENERGIE OF THE ION-ELECTRON SYSTEM (eV)
  ---------------------------------------------------
  free  energy   TOTEN  =      -448.36764653 eV
  energy  without entropy=     -448.36544725  energy(sigma->0) =     -448.36654689
  in kB      -4.13461    -4.56078    -4.35289    -0.00000     0.00000    -0.07750
  external pressure =       -4.35 kB  Pullay stress =        0.00 kB
 VOLUME and BASIS-vectors are now :
 -----------------------------------------------------------------------------
  energy-cutoff  :      600.00
  volume of cell :      498.61
      direct lattice vectors                 reciprocal lattice vectors
     0.000000000  5.869902653 -0.000000000     0.053132561  0.170360577  0.001240586
    -0.210758368 -0.000000000  9.026487243     0.000250192  0.000000000  0.110790909
     9.410921607 -2.934951326 -0.021252085     0.106265122 -0.000000000  0.002481172
  length of vectors
     5.869902653  9.028947393  9.857983386     0.178458214  0.110791192  0.106294084

VASP's OUTCAR for K2CrO4, relaxed in r2SCAN+D3(BJ)
  FREE ENERGIE OF THE ION-ELECTRON SYSTEM (eV)
  ---------------------------------------------------
  free  energy   TOTEN  =      -293.72255208 eV
  energy  without entropy=     -293.72255208  energy(sigma->0) =     -293.72255208
 Edisp (eV)   -2.08978
  in kB      -5.63122    -5.11316    -5.06356     0.00000     0.00000    -0.32007
  external pressure =       -5.27 kB  Pullay stress =        0.00 kB
 VOLUME and BASIS-vectors are now :
 -----------------------------------------------------------------------------
  energy-cutoff  :      600.00
  volume of cell :      452.44
      direct lattice vectors                 reciprocal lattice vectors
     5.828789850  0.000000000 -0.007286860     0.171556533  0.000000000 -0.004531470
     0.000000000  7.578454363  0.000000000     0.000000000  0.131953028  0.000000000
     0.270532345  0.000000000 10.242061367     0.000122056  0.000000000  0.097633371
  length of vectors
     5.828794405  7.578454363 10.245633645     0.171616370  0.131953028  0.097633448

VASP's OUTCAR for K2CrO4, relaxed in r2SCAN+D4
  FREE ENERGIE OF THE ION-ELECTRON SYSTEM (eV)
  ---------------------------------------------------
  free  energy   TOTEN  =      -292.93295726 eV
  energy  without entropy=     -292.93295726  energy(sigma->0) =     -292.93295726
  Edisp (eV):   -1.28220
  in kB      -5.91032    -5.55012    -5.55757     0.00000     0.00000    -0.16976
  external pressure =       -5.67 kB  Pullay stress =        0.00 kB
 VOLUME and BASIS-vectors are now :
 -----------------------------------------------------------------------------
  energy-cutoff  :      600.00
  volume of cell :      457.66
      direct lattice vectors                 reciprocal lattice vectors
     5.858544641 -0.000000000  0.000024976     0.170690876  0.000000000 -0.004728475
    -0.000000000  7.597922440  0.000000000     0.000000000  0.131614926  0.000000000
     0.284816868 -0.000000000 10.281461982    -0.000000415 -0.000000000  0.097262444
  length of vectors
     5.858544641  7.597922440 10.285406221     0.170756358  0.131614926  0.097262444

VASP's OUTCAR for K2CrO4, relaxed in r2SCAN+rVV10
  FREE ENERGIE OF THE ION-ELECTRON SYSTEM (eV)
  ---------------------------------------------------
  free  energy   TOTEN  =      -284.64586997 eV
  energy  without entropy=     -284.64586997  energy(sigma->0) =     -284.64586997
  in kB      -6.51001    -5.97906    -5.82574     0.00000     0.00000    -0.54923
  external pressure =       -6.10 kB  Pullay stress =        0.00 kB
 VOLUME and BASIS-vectors are now :
 -----------------------------------------------------------------------------
  energy-cutoff  :      600.00
  volume of cell :      449.65
      direct lattice vectors                 reciprocal lattice vectors
     5.817572723  0.000000000 -0.023585974     0.171870877 -0.000000000 -0.005455521
     0.000000000  7.566746420 -0.000000000    -0.000000000  0.132157197  0.000000000
     0.324193751  0.000000000 10.213407836     0.000396904  0.000000000  0.097897914
  length of vectors
     5.817620535  7.566746420 10.218551815     0.171957440  0.132157197  0.097898719

VASP's OUTCAR for K3Ir2O6, relaxed in r2SCAN+D3(BJ)
  FREE ENERGIE OF THE ION-ELECTRON SYSTEM (eV)
  ---------------------------------------------------
  free  energy   TOTEN  =      -365.09091610 eV
  energy  without entropy=     -365.06413833  energy(sigma->0) =     -365.07752722
 Edisp (eV)   -2.07055
  in kB      -1.94853    -1.94853    -0.56287     0.00075     0.00000    -0.00000
  external pressure =       -1.49 kB  Pullay stress =        0.00 kB
 VOLUME and BASIS-vectors are now :
 -----------------------------------------------------------------------------
  energy-cutoff  :      600.00
  volume of cell :      349.71
      direct lattice vectors                 reciprocal lattice vectors
     5.385802795  3.109494693  3.480300071     0.092836671  0.053599277  0.095777182
    -5.385802795  3.109494693  3.480300071    -0.092836671  0.053599277  0.095777182
    -0.000000000 -6.218989387  3.480300071    -0.000000000 -0.107198554  0.095777182
  length of vectors
     7.126592284  7.126592284  7.126592284     0.143752560  0.143752560  0.143752560

VASP's OUTCAR for K3Ir2O6, relaxed in r2SCAN+D4
  FREE ENERGIE OF THE ION-ELECTRON SYSTEM (eV)
  ---------------------------------------------------
  free  energy   TOTEN  =      -364.38950850 eV
  energy  without entropy=     -364.36316721  energy(sigma->0) =     -364.37633785
  Edisp (eV):   -1.35653
  in kB      -2.65716    -2.65716    -0.97308     0.00073    -0.00000     0.00000
  external pressure =       -2.10 kB  Pullay stress =        0.00 kB
 VOLUME and BASIS-vectors are now :
 -----------------------------------------------------------------------------
  energy-cutoff  :      600.00
  volume of cell :      352.00
      direct lattice vectors                 reciprocal lattice vectors
     5.401147831  3.118354154  3.483228568     0.092572915  0.053446997  0.095696658
    -5.401147831  3.118354154  3.483228568    -0.092572915  0.053446997  0.095696658
    -0.000000000 -6.236708309  3.483228568    -0.000000000 -0.106893995  0.095696658
  length of vectors
     7.143487369  7.143487369  7.143487369     0.143471867  0.143471867  0.143471867

VASP's OUTCAR for K3Ir2O6, relaxed in r2SCAN+rVV10
  FREE ENERGIE OF THE ION-ELECTRON SYSTEM (eV)
  ---------------------------------------------------
  free  energy   TOTEN  =      -357.41360148 eV
  energy  without entropy=     -357.38699047  energy(sigma->0) =     -357.40029598
  in kB      -2.66607    -2.66607    -0.95941     0.00079    -0.00000    -0.00000
  external pressure =       -2.10 kB  Pullay stress =        0.00 kB
 VOLUME and BASIS-vectors are now :
 -----------------------------------------------------------------------------
  energy-cutoff  :      600.00
  volume of cell :      349.58
      direct lattice vectors                 reciprocal lattice vectors
     5.385980252  3.109597149  3.478730773     0.092833612  0.053597511  0.095820388
    -5.385980252  3.109597149  3.478730773    -0.092833612  0.053597511  0.095820388
    -0.000000000 -6.219194297  3.478730773    -0.000000000 -0.107195022  0.095820388
  length of vectors
     7.126004876  7.126004876  7.126004876     0.143778717  0.143778717  0.143778717

VASP's OUTCAR for Ir, relaxed in r2SCAN+D3(BJ)
  FREE ENERGIE OF THE ION-ELECTRON SYSTEM (eV)
  ---------------------------------------------------
  free  energy   TOTEN  =       -53.26237115 eV
  energy  without entropy=      -53.25760795  energy(sigma->0) =      -53.25998955
 Edisp (eV)   -0.34825
  in kB     -11.73098   -11.73098   -11.73098     0.00000     0.00000    -0.00000
  external pressure =      -11.73 kB  Pullay stress =        0.00 kB
 VOLUME and BASIS-vectors are now :
 -----------------------------------------------------------------------------
  energy-cutoff  :      600.00
  volume of cell :       14.05
      direct lattice vectors                 reciprocal lattice vectors
     0.000000000  1.915266691  1.915266691    -0.261060249  0.261060249  0.261060249
     1.915266691  0.000000000  1.915266691     0.261060249 -0.261060249  0.261060249
     1.915266691  1.915266691  0.000000000     0.261060249  0.261060249 -0.261060249
  length of vectors
     2.708596131  2.708596131  2.708596131     0.452169616  0.452169616  0.452169616

VASP's OUTCAR for Ir, relaxed in r2SCAN+D4
  FREE ENERGIE OF THE ION-ELECTRON SYSTEM (eV)
  ---------------------------------------------------
  free  energy   TOTEN  =       -53.21432848 eV
  energy  without entropy=      -53.20954417  energy(sigma->0) =      -53.21193633
  Edisp (eV):   -0.29929
  in kB     -12.54177   -12.54177   -12.54177     0.00000    -0.00000    -0.00000
  external pressure =      -12.54 kB  Pullay stress =        0.00 kB
 VOLUME and BASIS-vectors are now :
 -----------------------------------------------------------------------------
  energy-cutoff  :      600.00
  volume of cell :       14.10
      direct lattice vectors                 reciprocal lattice vectors
     0.000000000  1.917407229  1.917407229    -0.260768809  0.260768809  0.260768809
     1.917407229  0.000000000  1.917407229     0.260768809 -0.260768809  0.260768809
     1.917407229  1.917407229  0.000000000     0.260768809  0.260768809 -0.260768809
  length of vectors
     2.711623308  2.711623308  2.711623308     0.451664827  0.451664827  0.451664827

VASP's OUTCAR for Ir, relaxed in r2SCAN+rVV10
  FREE ENERGIE OF THE ION-ELECTRON SYSTEM (eV)
  ---------------------------------------------------
  free  energy   TOTEN  =       -52.62249350 eV
  energy  without entropy=      -52.61770145  energy(sigma->0) =      -52.62009747
  in kB     -11.81868   -11.81868   -11.81868     0.00000     0.00000     0.00000
  external pressure =      -11.82 kB  Pullay stress =        0.00 kB
 VOLUME and BASIS-vectors are now :
 -----------------------------------------------------------------------------
  energy-cutoff  :      600.00
  volume of cell :       14.11
      direct lattice vectors                 reciprocal lattice vectors
     0.000000000  1.917814319  1.917814319    -0.260713456  0.260713456  0.260713456
     1.917814319 -0.000000000  1.917814319     0.260713456 -0.260713456  0.260713456
     1.917814319  1.917814319 -0.000000000     0.260713456  0.260713456 -0.260713456
  length of vectors
     2.712199020  2.712199020  2.712199020     0.451568953  0.451568953  0.451568953
